# The insertion of one atom for S1: LuGa2W3

Its self-consistent runs, the preliminary ones and those for corrections included. Energies and band edges depend on the cutoff and k-points, and different programs and functionals share no zero
| Program | Functional | Cutoff (eV) | Cell | Å³/atom | k-points | Energy (eV) | Pressure (GPa) | Largest force (eV/Å) |
| --- | --- | --- | --- | --- | --- | --- | --- | --- |
| VASP | r2scan+rvv10 | 600 | Lu4W12Ga9 | 17.636 | 13 | −890.44195 | −0.267 | 0.5050 |
| VASP | r2scan+rvv10 (spin) | 600 | Lu4W12Ga9 | 17.636 | 13 | −890.44192 | −0.084 | 0.5011 |
| VASP | r2scan+rvv10 (spin) | 600 | Lu4W12Ga9 | 17.636 | 13 | −890.44198 | −0.048 | 0.5160 |
| VASP | r2scan+rvv10 | 600 | Lu4W12Ga9 | 17.698 | 13 | −890.51558 | −0.043 | 0.0146 |
| VASP | r2scan+rvv10 | 600 | Lu4W12Ga9 | 17.698 | 36 | −890.57426 | −0.355 | 0.2064 |
| VASP | r2scan+rvv10 | 600 | Lu4W12Ga8 | 17.126 | 10 | −880.52537 | 0.002 | 0.0137 |
| VASP | r2scan+rvv10 | 600 | Lu4W12Ga8 | 17.126 | 24 | −880.54727 | −0.048 | 0.1241 |
| VASP | r2scan+rvv10 | 600 | Lu4W12Ga8 | 17.124 | 13 | −880.52450 | −0.018 | 0.0251 |
| VASP | r2scan+rvv10 | 600 | Lu4W12Ga8 | 17.124 | 36 | −880.54683 | −0.055 | 0.1315 |
| VASP | r2scan+rvv10 (spin) | 500 | Lu2Ga4 | 18.688 | 12 | −122.42933 |  | 0.1951 |
| VASP | r2scan+rvv10 | 600 | Lu2Ga4 | 18.732 | 20 | −122.44531 | −0.055 | 0.0190 |
| VASP | r2scan+rvv10 (spin) | 500 | Lu2Ga4 | 18.732 | 51 | −122.48053 |  | 0.0855 |
| VASP | r2scan+rvv10 | 500 | Lu2Ga4 | 18.732 | 51 | −122.48053 |  | 0.0854 |
| VASP | r2scan+rvv10 | 600 | Lu2Ga4 | 18.732 | 89 | −122.47660 | 0.104 | 0.0755 |
| VASP | r2scan+rvv10 (spin) | 500 | Lu1Ga3 | 17.895 | 8 | −72.29747 |  | 0.0000 |
| VASP | r2scan+rvv10 | 600 | Lu1Ga3 | 17.903 | 10 | −72.23494 | 0.005 | 0.0000 |
| VASP | r2scan+rvv10 | 600 | Lu1Ga3 | 17.903 | 70 | −72.35551 | −0.109 | 0.0000 |
